# A search for the first reaction for S32: TlAgAs3AuO9

Its self-consistent runs, the preliminary ones and those for corrections included. Energies and band edges depend on the cutoff and k-points, and different programs and functionals share no zero
| Program | Functional | Cutoff (eV) | Cell | Å³/atom | k-points | Energy (eV) | Pressure (GPa) | Largest force (eV/Å) |
| --- | --- | --- | --- | --- | --- | --- | --- | --- |
| VASP | r2scan+rvv10 (spin) | 500 | Ag2As2O6 | 11.935 | 10 | −111.01856 |  | 0.0536 |
| VASP | r2scan+rvv10 | 600 | Ag2As2O6 | 11.796 | 10 | −111.06382 | −0.018 | 0.0088 |
| VASP | r2scan+rvv10 | 600 | Ag2As2O6 | 11.796 | 36 | −111.06503 | −0.004 | 0.0078 |
| VASP | r2scan+rvv10 | 600 | Ag2As2O6 | 11.796 | 35 | −111.06518 | −0.006 | 0.0077 |
| VASP | r2scan+rvv10 (spin) | 500 | As4O12Tl2 | 12.774 | 8 | −254.77823 |  | 0.0835 |
| VASP | r2scan+rvv10 | 600 | As4O12Tl2 | 12.585 | 8 | −254.80354 | −0.042 | 0.0147 |
| VASP | r2scan+rvv10 | 600 | As4O12Tl2 | 12.585 | 17 | −254.80524 | −0.008 | 0.0312 |
| VASP | r2scan+rvv10 | 600 | O1C1 | 975.000 | 1 | −16.20031 | −0.001 | 0.0024 |
| VASP | r2scan+rvv10 (spin) | 500 | C4O8 | 17.268 | 4 | −101.83379 |  | 0.3835 |
| VASP | r2scan+rvv10 | 600 | C4O8 | 13.412 | 4 | −102.13509 | −0.075 | 0.0238 |
| VASP | r2scan+rvv10 | 600 | C4O8 | 13.446 | 4 | −102.13466 | −0.008 | 0.0006 |
| VASP | r2scan+rvv10 | 600 | C4O8 | 13.446 | 15 | −102.13500 | −0.185 | 0.0004 |
| VASP | r2scan+rvv10 (spin) | 500 | C4O4 | 26.502 | 4 | −65.10813 |  | 0.3641 |
| VASP | r2scan+rvv10 | 600 | C4O4 | 19.957 | 4 | −65.26090 | 0.041 | 0.0215 |
| VASP | r2scan+rvv10 | 600 | C4O4 | 20.167 | 4 | −65.26120 | −0.028 | 0.0076 |
| VASP | r2scan+rvv10 | 600 | C4O4 | 20.167 | 15 | −65.26178 | −0.118 | 0.0075 |
| VASP | r2scan+rvv10 (spin) | 500 | C4O4 | 26.256 | 10 | −65.06962 |  | 0.2853 |
| VASP | r2scan+rvv10 | 600 | C4O4 | 19.967 | 9 | −65.25488 | 0.006 | 0.0114 |
| VASP | r2scan+rvv10 | 600 | C4O4 | 20.208 | 8 | −65.25541 | −0.011 | 0.0070 |
| VASP | r2scan+rvv10 | 600 | C4O4 | 20.208 | 35 | −65.25553 | −0.111 | 0.0072 |
| VASP | r2scan+rvv10 (spin) | 500 | C8O8 | 23.107 | 6 | −130.26942 |  | 0.3185 |
| VASP | r2scan+rvv10 | 600 | C8O8 | 20.421 | 6 | −130.42926 | −0.036 | 0.0398 |
| VASP | r2scan+rvv10 | 600 | C8O8 | 20.580 | 6 | −130.43072 | −0.013 | 0.0121 |
| VASP | r2scan+rvv10 | 600 | C8O8 | 20.580 | 14 | −130.43076 | −0.120 | 0.0115 |
| VASP | r2scan+rvv10 (spin) | 500 | Ag1Au1 | 17.604 | 24 | −68.32530 |  | 0.0000 |
| VASP | r2scan+rvv10 | 600 | Ag1Au1 | 17.096 | 60 | −68.33997 | −0.060 | 0.0000 |
| VASP | r2scan+rvv10 (spin) | 500 | Ag1Au1 | 17.096 | 120 | −68.32110 |  | 0.0000 |
| VASP | r2scan+rvv10 | 500 | Ag1Au1 | 17.096 | 120 | −68.32110 |  | 0.0000 |
| VASP | r2scan+rvv10 | 600 | Ag1Au1 | 17.096 | 275 | −68.34628 | −0.111 | 0.0000 |
| VASP | r2scan+rvv10 (spin) | 500 | Ag1Au3 | 17.686 | 10 | −167.12751 |  | 0.0000 |
| VASP | r2scan+rvv10 | 600 | Ag1Au3 | 17.173 | 10 | −167.26592 | −0.049 | 0.0000 |
| VASP | r2scan+rvv10 (spin) | 500 | Ag1Au3 | 17.173 | 28 | −167.25252 |  | 0.0000 |
| VASP | r2scan+rvv10 | 500 | Ag1Au3 | 17.173 | 28 | −167.25252 |  | 0.0000 |
| VASP | r2scan+rvv10 | 600 | Ag1Au3 | 17.173 | 70 | −167.28476 | −0.105 | 0.0000 |
| VASP | r2scan+rvv10 (spin) | 500 | As8O12 | 16.687 | 10 | −209.26788 |  | 0.1628 |
| VASP | r2scan+rvv10 | 600 | As8O12 | 15.282 | 7 | −209.41395 | −0.110 | 0.0159 |
| VASP | r2scan+rvv10 | 600 | As8O12 | 15.282 | 29 | −209.41318 | −0.088 | 0.0160 |
| VASP | r2scan+rvv10 (spin) | 500 | Ag4Au6 | 17.627 | 8 | −371.96449 |  | 0.0350 |
| VASP | r2scan+rvv10 | 600 | Ag4Au6 | 17.082 | 12 | −372.35796 | 0.137 | 0.0029 |
| VASP | r2scan+rvv10 (spin) | 500 | Ag4Au6 | 17.082 | 28 | −372.26657 |  | 0.0187 |
| VASP | r2scan+rvv10 | 500 | Ag4Au6 | 17.082 | 28 | −372.26657 |  | 0.0211 |
| VASP | r2scan+rvv10 | 600 | Ag4Au6 | 17.082 | 44 | −372.32102 | 0.354 | 0.0328 |
| VASP | r2scan+rvv10 (spin) | 500 | As8O16 | 14.056 | 9 | −237.00741 |  | 0.1662 |
| VASP | r2scan+rvv10 | 600 | As8O16 | 13.370 | 6 | −237.08658 | 0.085 | 0.0132 |
| VASP | r2scan+rvv10 | 600 | As8O16 | 13.370 | 18 | −237.09270 | 0.038 | 0.0136 |
| VASP | r2scan+rvv10 (spin) | 500 | As8O20 | 12.287 | 9 | −264.60249 |  | 0.0824 |
| VASP | r2scan+rvv10 | 600 | As8O20 | 12.138 | 6 | −264.63258 | −0.054 | 0.0322 |
| VASP | r2scan+rvv10 | 600 | As8O20 | 12.138 | 18 | −264.64078 | −0.045 | 0.0331 |
| VASP | r2scan+rvv10 (spin) | 500 | Tl2As2O6 | 16.963 | 8 | −181.20661 |  | 0.0453 |
| VASP | r2scan+rvv10 | 600 | Tl2As2O6 | 15.714 | 5 | −181.25794 | −0.078 | 0.0045 |
| VASP | r2scan+rvv10 | 600 | Tl2As2O6 | 15.641 | 5 | −181.25837 | 0.019 | 0.0017 |
| VASP | r2scan+rvv10 | 600 | Tl2As2O6 | 15.641 | 35 | −181.25977 | −0.020 | 0.0023 |
| VASP | r2scan+rvv10 | 600 | C1O2 | 650.000 | 1 | −25.19197 | −0.000 | 0.0064 |
| VASP | r2scan+rvv10 | 600 | C1O2 | 650.000 | 1 | −25.19195 | −0.000 | 0.0064 |
